# Searches of neighbouring compositions: Ca3Sc2P4O16

DFT here is VASP in r²SCAN+rVV10. “The potential” is a learned interatomic potential.

CaSc2P4O14, as DFT relaxed it:
P1; a 5.222, b 6.616, c 8.513, α 69.8, β 89.3, γ 88.1
Ca 0.208 0.878 0.020
Sc 0.216 0.216 0.232
Sc 0.762 0.804 0.757
P 0.741 0.873 0.332
P 0.237 0.151 0.657
P 0.690 0.558 0.179
P 0.298 0.455 0.823
O 0.511 0.993 0.231
O 0.453 0.011 0.765
O 0.771 0.749 0.028
O 0.234 0.256 0.973
O 0.998 0.946 0.246
O 0.988 0.067 0.746
O 0.722 0.627 0.341
O 0.261 0.391 0.660
O 0.741 0.866 0.510
O 0.252 0.172 0.476
O 0.857 0.360 0.212
O 0.114 0.643 0.809
O 0.403 0.521 0.167
O 0.572 0.522 0.822
Ca has 8 O at 2.37–2.81 Å; Sc has 6 O at 2.00–2.21 Å; P has 4 O at 1.50–1.61 Å.

The relaxation of CaSc2P4O14 on the coarser k-mesh, printed by the script:
step   energy/eV  volume/Å³  force/(eV/Å)  pressure/GPa  cycles
   1  -218.20521    276.712        0.2633         0.976      11
   2  -218.19678    271.211         0.253         1.892      13
   3  -218.21826     275.78        0.0228        -0.209      14

VASP's OSZICAR for CaSc2P4O14, on the final 5×4×3 k-mesh:
       N       E                     dE             d eps       ncg     rms          rms(c)
DAV:   1    -0.218270908794E+03   -0.21827E+03   -0.41264E+00  9104   0.171E+01    0.226E+00
DAV:   2    -0.218224572165E+03    0.46337E-01   -0.41529E-01 10736   0.598E+00    0.183E+00
DAV:   3    -0.218219774162E+03    0.47980E-02   -0.82863E-02 11328   0.205E+00    0.130E+00
DAV:   4    -0.218220786138E+03   -0.10120E-02   -0.16261E-02 10816   0.106E+00    0.393E-01
DAV:   5    -0.218219457201E+03    0.13289E-02   -0.36340E-03 11032   0.486E-01    0.109E-01
DAV:   6    -0.218219526374E+03   -0.69173E-04   -0.11420E-03 10784   0.238E-01    0.590E-02
DAV:   7    -0.218219528910E+03   -0.25357E-05   -0.60578E-05  9248   0.574E-02
   1 F= -.21821953E+03 E0= -.21821953E+03  d E =-.162555E-34

Ca4ScP3O13, as DFT relaxed it:
P1; a 6.664, b 9.244, c 9.317, α 60.4, β 89.6, γ 89.9
Ca 0.360 0.229 0.776
Ca 0.351 0.779 0.999
Ca 0.867 0.775 0.226
Ca 0.864 0.220 0.986
Ca 0.872 0.999 0.760
Ca 0.113 0.330 0.333
Ca 0.623 0.663 0.674
Ca 0.120 0.671 0.669
Sc 0.375 0.981 0.241
Sc 0.609 0.352 0.314
P 0.372 0.411 0.968
P 0.385 0.980 0.615
P 0.373 0.624 0.407
P 0.859 0.586 0.038
P 0.863 0.031 0.367
P 0.862 0.373 0.594
O 0.050 0.622 0.107
O 0.065 0.085 0.272
O 0.060 0.278 0.618
O 0.556 0.365 0.902
O 0.557 0.916 0.738
O 0.553 0.743 0.350
O 0.823 0.146 0.443
O 0.816 0.460 0.406
O 0.836 0.393 0.130
O 0.382 0.884 0.519
O 0.366 0.528 0.595
O 0.362 0.602 0.881
O 0.931 0.988 0.991
O 0.400 0.004 0.032
O 0.871 0.664 0.852
O 0.871 0.850 0.502
O 0.880 0.502 0.650
O 0.387 0.334 0.159
O 0.400 0.169 0.494
O 0.379 0.506 0.334
O 0.191 0.743 0.341
O 0.183 0.348 0.923
O 0.192 0.938 0.719
O 0.695 0.248 0.689
O 0.672 0.643 0.095
O 0.691 0.059 0.246
Ca has 5 to 9 O at 2.14–2.77 Å; Sc has 6 or 7 O at 1.86–2.48 Å; P has 4 O at 1.52–1.56 Å.

The relaxation of Ca4ScP3O13 on the coarser k-mesh, printed by the script:
step   energy/eV  volume/Å³  force/(eV/Å)  pressure/GPa  cycles
   1  -458.78972    501.415        0.2617         0.298      10
   2  -458.80891    499.104        0.0228        -0.016      13

VASP's OSZICAR for Ca4ScP3O13, on the final 4×3×3 k-mesh:
       N       E                     dE             d eps       ncg     rms          rms(c)
DAV:   1    -0.458984206382E+03   -0.45898E+03   -0.89617E+00 12144   0.185E+01    0.387E+00
DAV:   2    -0.458807898483E+03    0.17631E+00   -0.13553E+00 13232   0.839E+00    0.252E+00
DAV:   3    -0.458813014571E+03   -0.51161E-02   -0.20906E-01 13848   0.226E+00    0.224E+00
DAV:   4    -0.458812823299E+03    0.19127E-03   -0.38396E-02 13920   0.101E+00    0.609E-01
DAV:   5    -0.458811340459E+03    0.14828E-02   -0.11143E-02 13768   0.564E-01    0.111E-01
DAV:   6    -0.458811256776E+03    0.83683E-04   -0.23582E-03 12928   0.265E-01    0.987E-02
DAV:   7    -0.458811216565E+03    0.40211E-04   -0.24861E-04 12544   0.821E-02    0.389E-02
DAV:   8    -0.458811210488E+03    0.60775E-05   -0.26866E-05  7096   0.455E-02
   1 F= -.45881121E+03 E0= -.45881121E+03  d E =-.298145E-47

CaSc2P2O9, as DFT relaxed it:
P-1; a 6.542, b 7.481, c 8.081, α 91.4, β 110.4, γ 114.2
Ca 2i 0.151 0.857 0.107
Sc 2i 0.451 0.360 0.293
Sc 2i 0.255 0.925 0.539
P 2i 0.310 0.198 0.833
P 2i 0.935 0.548 0.687
O 2i 0.738 0.839 0.992
O 2i 0.907 0.626 0.852
O 2i 0.724 0.565 0.534
O 2i 0.416 0.105 0.387
O 2i 0.522 0.887 0.187
O 2i 0.817 0.321 0.317
O 2i 0.111 0.670 0.322
O 2i 0.404 0.416 0.826
O 2i 0.070 0.065 0.669
Ca has 6 O at 2.19–2.47 Å; Sc has 6 or 7 O at 2.01–2.35 Å; P has 4 O at 1.50–1.56 Å.

The relaxation of CaSc2P2O9 on the coarser k-mesh, printed by the script:
step   energy/eV  volume/Å³  force/(eV/Å)  pressure/GPa  cycles
   1  -307.86745    332.343        0.2709         0.628       8
   2  -307.87593    330.627         0.084        -0.169      13
   3  -307.88003    331.551        0.0201        -0.033      12

VASP's OSZICAR for CaSc2P2O9, on the final 4×4×3 k-mesh:
       N       E                     dE             d eps       ncg     rms          rms(c)
DAV:   1    -0.308214520010E+03   -0.30821E+03   -0.65906E+00 11504   0.195E+01    0.392E+00
DAV:   2    -0.307872802238E+03    0.34172E+00   -0.12351E+00 12848   0.119E+01    0.192E+00
DAV:   3    -0.307882222230E+03   -0.94200E-02   -0.22797E-01 12752   0.294E+00    0.161E+00
DAV:   4    -0.307884731086E+03   -0.25089E-02   -0.55301E-02 12952   0.178E+00    0.651E-01
DAV:   5    -0.307880059023E+03    0.46721E-02   -0.19535E-02 12624   0.109E+00    0.105E-01
DAV:   6    -0.307880105055E+03   -0.46032E-04   -0.36329E-03 12312   0.437E-01    0.983E-02
DAV:   7    -0.307880045851E+03    0.59204E-04   -0.28570E-04 12000   0.124E-01    0.256E-02
DAV:   8    -0.307880043264E+03    0.25865E-05   -0.44021E-05  8848   0.503E-02
   1 F= -.30788004E+03 E0= -.30788004E+03  d E =-.694611E-21

CaP2O6, as DFT relaxed it:
Cc; a 9.520, b 9.471, c 10.285, α 90.0, β 93.1, γ 90.0
Ca 4a 0.225 0.508 0.716
Ca 4a 0.898 0.680 0.700
P 4a 0.909 0.312 0.631
P 4a 0.138 0.267 0.466
P 4a 0.163 0.767 0.460
P 4a 0.602 0.514 0.312
O 4a 0.849 0.216 0.727
O 4a 0.010 0.216 0.547
O 4a 0.985 0.443 0.672
O 4a 0.687 0.622 0.410
O 4a 0.084 0.364 0.359
O 4a 0.254 0.323 0.556
O 4a 0.093 0.683 0.561
O 4a 0.219 0.691 0.347
O 4a 0.791 0.358 0.523
O 4a 0.061 0.893 0.413
O 4a 0.704 0.460 0.221
O 4a 0.968 0.081 0.261
Ca has 7 O at 2.29–2.63 Å; P has 4 O at 1.48–1.62 Å.

The relaxation of CaP2O6 on the coarser k-mesh, printed by the script:
step   energy/eV  volume/Å³  force/(eV/Å)  pressure/GPa  cycles
   1  -355.34336    472.936        0.2411        -1.494      10
   2   -355.3883    463.529        0.2255        -0.302      10
   3  -355.39639    462.994        0.0261        -0.059      13

VASP's OSZICAR for CaP2O6, on the final 4×4×3 k-mesh:
       N       E                     dE             d eps       ncg     rms          rms(c)
DAV:   1    -0.355529253936E+03   -0.35553E+03   -0.77933E+00  7560   0.177E+01    0.338E+00
DAV:   2    -0.355405545038E+03    0.12371E+00   -0.90417E-01  8488   0.751E+00    0.260E+00
DAV:   3    -0.355399967013E+03    0.55780E-02   -0.25966E-01  8600   0.234E+00    0.213E+00
DAV:   4    -0.355404445521E+03   -0.44785E-02   -0.48267E-02  7896   0.167E+00    0.109E+00
DAV:   5    -0.355399878436E+03    0.45671E-02   -0.15373E-02  7872   0.620E-01    0.533E-01
DAV:   6    -0.355399050906E+03    0.82753E-03   -0.72940E-03  8576   0.488E-01    0.667E-02
DAV:   7    -0.355399179047E+03   -0.12814E-03   -0.10736E-03  8912   0.146E-01    0.591E-02
DAV:   8    -0.355399152397E+03    0.26650E-04   -0.79307E-05  7328   0.905E-02    0.508E-02
DAV:   9    -0.355399157653E+03   -0.52558E-05   -0.13498E-04  8360   0.648E-02    0.229E-02
DAV:  10    -0.355399149075E+03    0.85774E-05   -0.19580E-05  4632   0.476E-02
   1 F= -.35539915E+03 E0= -.35539915E+03  d E =-.777122E-22

Sc2O3, as DFT relaxed it:
Ia-3; a 9.809, b 9.809, c 9.809, α 90.0, β 90.0, γ 90.0
Sc 8a 0.500 0.000 0.000
Sc 24d 0.214 0.000 0.750
O 48e 0.142 0.369 0.405
Sc has 6 O at 2.08–2.16 Å.

The relaxation of Sc2O3 on the coarser k-mesh, printed by the script:
step   energy/eV  volume/Å³  force/(eV/Å)  pressure/GPa  cycles
   1  -512.42629    475.107        0.0294        -1.174      12
   2  -512.43579    471.944        0.0026         0.037      13

VASP's OSZICAR for Sc2O3, on the final 4×4×4 k-mesh:
       N       E                     dE             d eps       ncg     rms          rms(c)
DAV:   1    -0.512775061571E+03   -0.51278E+03   -0.12448E+01  5672   0.186E+01    0.336E+00
DAV:   2    -0.512450550740E+03    0.32451E+00   -0.13327E+00  5864   0.111E+01    0.131E+00
DAV:   3    -0.512449064839E+03    0.14859E-02   -0.55643E-01  6120   0.322E+00    0.116E+00
DAV:   4    -0.512446967111E+03    0.20977E-02   -0.25833E-01  5880   0.259E+00    0.612E-01
DAV:   5    -0.512439682012E+03    0.72851E-02   -0.19667E-02  5344   0.927E-01    0.326E-01
DAV:   6    -0.512437639931E+03    0.20421E-02   -0.22573E-02  5880   0.573E-01    0.858E-02
DAV:   7    -0.512437649331E+03   -0.93996E-05   -0.19239E-03  5592   0.310E-01    0.367E-02
DAV:   8    -0.512437668441E+03   -0.19110E-04   -0.16102E-04  4608   0.735E-02    0.483E-02
DAV:   9    -0.512437630906E+03    0.37534E-04   -0.16923E-05  2752   0.465E-02    0.397E-02
DAV:  10    -0.512437599776E+03    0.31131E-04   -0.29879E-04  5088   0.729E-02    0.570E-03
DAV:  11    -0.512437602036E+03   -0.22605E-05   -0.24080E-05  2784   0.620E-02
   1 F= -.51243760E+03 E0= -.51243760E+03  d E =-.208235E-27

The lowest states of the two searches for Ca6ScP5O20, in the potential:
group  atoms  Å³/atom  meV/atom
P1        64    13.54       0.0
P1        64    13.27       2.3
P1        64    13.50      10.1
P1        64    13.57      10.9
P1        64    13.30      10.9
P1        32    12.47      12.9
P1        32    12.47      12.9
P1        32    12.36      16.7
P1        64    12.50      17.0
P1        64    12.71      19.8
P1        32    12.46      19.9
P1        64    12.52      21.1

The lowest of them:
P1; a 8.269, b 10.359, c 11.200, α 109.7, β 101.6, γ 96.7
Ca 0.948 0.197 0.320
Ca 0.631 0.941 0.379
Ca 0.189 0.988 0.824
Ca 0.869 0.933 0.014
Ca 0.741 0.374 0.628
Ca 0.286 0.076 0.528
Ca 0.538 0.641 0.870
Ca 0.122 0.392 0.866
Ca 0.439 0.549 0.393
Ca 0.678 0.065 0.757
Ca 0.227 0.807 0.139
Ca 0.807 0.499 0.080
Sc 0.945 0.762 0.518
Sc 0.482 0.268 0.114
P 0.822 0.485 0.378
P 0.951 0.849 0.262
P 0.963 0.704 0.812
P 0.374 0.843 0.608
P 0.945 0.108 0.621
P 0.533 0.995 0.083
P 0.524 0.341 0.832
P 0.416 0.269 0.416
P 0.038 0.208 0.014
P 0.437 0.600 0.135
O 0.132 0.136 0.688
O 0.909 0.115 0.485
O 0.137 0.913 0.326
O 0.861 0.955 0.222
O 0.000 0.755 0.703
O 0.731 0.412 0.232
O 0.212 0.227 0.984
O 0.086 0.813 0.939
O 0.838 0.378 0.443
O 0.993 0.574 0.395
O 0.858 0.806 0.352
O 0.985 0.553 0.783
O 0.868 0.221 0.709
O 0.385 0.692 0.573
O 0.483 0.943 0.185
O 0.966 0.336 0.009
O 0.728 0.598 0.450
O 0.190 0.864 0.568
O 0.233 0.226 0.418
O 0.856 0.962 0.608
O 0.444 0.718 0.266
O 0.589 0.621 0.081
O 0.508 0.211 0.711
O 0.375 0.413 0.820
O 0.517 0.162 0.445
O 0.383 0.047 0.020
O 0.434 0.928 0.756
O 0.421 0.287 0.286
O 0.278 0.596 0.034
O 0.585 0.878 0.981
O 0.559 0.299 0.954
O 0.496 0.413 0.524
O 0.946 0.725 0.136
O 0.929 0.072 0.898
O 0.681 0.449 0.848
O 0.480 0.921 0.543
O 0.671 0.129 0.144
O 0.039 0.176 0.136
O 0.785 0.720 0.826
O 0.418 0.466 0.165
Ca has 5 to 8 O at 2.22–2.73 Å; Sc has 6 or 7 O at 2.04–2.31 Å; P has 4 O at 1.50–1.57 Å.

The lowest states of the two searches for Ca4ScP3O13, in the potential:
group  atoms  Å³/atom  meV/atom
P1        42    11.94       0.0
P1        42    11.96       0.2
Cc        42    12.06       3.0
P1        63    12.33       5.4
P1        63    12.27       7.3
P1        21    12.78      13.7
P1        21    13.29      13.9
P63       42    11.75      19.6
P1        42    13.16      24.3
P1        42    12.80      25.3
P1        21    13.22      26.0
P1        21    12.88      26.1

The lowest of them:
P1; a 6.647, b 9.276, c 9.350, α 60.4, β 89.6, γ 89.8
Ca 0.360 0.231 0.778
Ca 0.348 0.781 0.995
Ca 0.866 0.773 0.224
Ca 0.864 0.218 0.989
Ca 0.871 0.002 0.758
Ca 0.114 0.331 0.333
Ca 0.623 0.663 0.674
Ca 0.119 0.672 0.670
Sc 0.375 0.976 0.243
Sc 0.610 0.353 0.313
P 0.372 0.412 0.969
P 0.384 0.981 0.613
P 0.373 0.622 0.408
P 0.859 0.584 0.039
P 0.863 0.031 0.368
P 0.862 0.374 0.593
O 0.049 0.622 0.106
O 0.065 0.082 0.274
O 0.060 0.279 0.618
O 0.557 0.366 0.903
O 0.556 0.918 0.736
O 0.553 0.740 0.352
O 0.824 0.147 0.441
O 0.818 0.459 0.405
O 0.837 0.392 0.131
O 0.382 0.883 0.519
O 0.365 0.529 0.596
O 0.362 0.603 0.880
O 0.934 0.988 0.990
O 0.402 0.004 0.033
O 0.870 0.662 0.853
O 0.870 0.851 0.505
O 0.879 0.503 0.647
O 0.388 0.338 0.158
O 0.400 0.169 0.491
O 0.380 0.503 0.339
O 0.191 0.741 0.341
O 0.183 0.349 0.925
O 0.191 0.939 0.715
O 0.694 0.252 0.687
O 0.670 0.639 0.096
O 0.691 0.057 0.248
Ca has 5 to 9 O at 2.15–2.77 Å; Sc has 6 or 7 O at 1.86–2.45 Å; P has 4 O at 1.52–1.56 Å.

The lowest states of the two searches for CaSc2P4O14, in the potential:
group  atoms  Å³/atom  meV/atom
P1        21    13.18       0.0
P1        21    13.18       0.0
P1        21    13.29       6.2
P1        21    13.29       6.2
P1        42    13.23      15.1
P1        42    13.23      16.0
P-1       21    12.66      16.9
P-1       21    12.66      16.9
P1        21    11.95      26.4
P1        21    11.95      26.4
P1        21    13.03      33.7
P-1       21    12.61      33.8

The lowest of them:
P1; a 5.228, b 6.629, c 8.508, α 69.9, β 89.3, γ 88.2
Ca 0.210 0.879 0.022
Sc 0.217 0.218 0.232
Sc 0.761 0.803 0.757
P 0.742 0.876 0.331
P 0.237 0.148 0.658
P 0.692 0.560 0.179
P 0.295 0.454 0.823
O 0.509 0.993 0.233
O 0.452 0.008 0.764
O 0.771 0.750 0.027
O 0.238 0.256 0.975
O 0.995 0.952 0.243
O 0.989 0.062 0.747
O 0.724 0.632 0.338
O 0.260 0.385 0.662
O 0.744 0.867 0.509
O 0.251 0.170 0.477
O 0.862 0.364 0.212
O 0.107 0.637 0.809
O 0.407 0.520 0.168
O 0.565 0.526 0.819
Ca has 7 O at 2.37–2.71 Å; Sc has 6 O at 2.01–2.20 Å; P has 4 O at 1.49–1.60 Å.

The lowest states of the two searches for CaSc2P2O9, in the potential:
group  atoms  Å³/atom  meV/atom
P-1       28    11.87       0.0
P1        28    11.95       3.1
P1        28    11.91       3.4
P1        28    11.98       7.4
P1        28    11.84       7.8
P-1       28    11.94       9.7
P-1       28    11.53      11.8
P1        28    12.14      11.9
P1        28    11.60      12.1
P-1       28    11.92      12.6
P1        28    11.87      13.4
P-1       28    11.30      16.5

The lowest of them:
P-1; a 6.547, b 7.492, c 8.078, α 91.3, β 110.6, γ 114.1
Ca 2i 0.153 0.857 0.106
Sc 2i 0.450 0.360 0.293
Sc 2i 0.255 0.924 0.538
P 2i 0.309 0.197 0.832
P 2i 0.934 0.547 0.687
O 2i 0.740 0.838 0.995
O 2i 0.908 0.628 0.851
O 2i 0.722 0.562 0.534
O 2i 0.415 0.104 0.386
O 2i 0.526 0.892 0.187
O 2i 0.819 0.322 0.320
O 2i 0.110 0.669 0.320
O 2i 0.408 0.415 0.826
O 2i 0.071 0.068 0.666
Ca has 6 O at 2.20–2.47 Å; Sc has 6 or 7 O at 2.01–2.36 Å; P has 4 O at 1.50–1.55 Å.

The lowest states of the two searches for Ca3P2O8, in the potential:
group  atoms  Å³/atom  meV/atom
C2/c      26    12.66       0.0
C2/c      26    12.66       0.0
R-3       13    11.26       4.9
R-3       13    11.27       4.9
C2        52    12.96       7.1
C2        52    12.96       7.1
P1        52    13.27      13.3
P-1       52    13.31      14.0
P-1       26    13.07      15.3
P-1       26    13.08      15.3
P-1       26    12.21      18.2
P-1       26    12.27      19.8

The lowest of them:
C2/c; a 10.064, b 8.030, c 8.681, α 90.0, β 110.2, γ 90.0
Ca 4e 0.000 0.944 0.250
Ca 8f 0.152 0.546 0.934
P 8f 0.815 0.213 0.317
O 8f 0.842 0.271 0.703
O 8f 0.897 0.380 0.371
O 8f 0.830 0.173 0.150
O 8f 0.375 0.432 0.933
Ca has 7 or 8 O at 2.29–2.61 Å; P has 4 O at 1.52–1.56 Å.

The lowest states of the two searches for ScPO4, in the potential:
group    atoms  Å³/atom  meV/atom
I41/amd     12    10.34       0.0
I41/amd     12    10.34       0.0
Cmce        24    10.45      24.8
Cmce        24    10.45      24.8
P21/c       24    11.05      53.1
P21/c       24    11.05      53.1
P21/c       24    11.55      62.0
P21/c       24    11.55      62.0
Cmcm        12    11.60      63.7
Cmcm        12    11.60      63.7
Pnma        24    12.55      64.3
Pnma        24    12.55      64.4

The lowest of them:
I41/amd (origin choice 1); a 6.558, b 6.558, c 5.770, α 90.0, β 90.0, γ 90.0
Sc 4b 0.000 0.000 0.500
P 4a 0.000 0.500 0.250
O 16h 0.320 0.000 0.581
Sc has 8 O at 2.15–2.25 Å; P has 4 O at 1.53 Å.
